# The study of a defect for F1-1: Sc2SnI8

Its self-consistent runs, the preliminary ones and those for corrections included. Energies and band edges depend on the cutoff and k-points, and different programs and functionals share no zero. A gap that is reported also takes in k-points off these meshes
| Program | Functional | Cutoff (eV) | Cell | Å³/atom | k-points | Energy (eV) | Band edges on its mesh (eV) | Pressure (GPa) | Largest force (eV/Å) |
| --- | --- | --- | --- | --- | --- | --- | --- | --- | --- |
| Our DFT code | r2scan+rvv10 | 500 | Sc4Sn2I16 | 39.310 | 7 | −141073.82599 | 5.0573 7.0367 | −0.144 | 0.0240 |
| Our DFT code | r2scan+rvv10 | 500 | Sc4Sn2I16 | 38.980 | 7 | −141073.82930 | 5.1714 7.1341 | −0.000 | 0.0018 |
| Our DFT code | r2scan+rvv10 | 500 | Sc4Sn2I16 | 38.980 | 31 | −141073.82875 | 5.2318 7.1225 | 0.000 | 0.0019 |
| Our DFT code | r2scan (the frozen core as stored) | 500 | Sc4Sn2I16 | 38.980 | 7 | −141114.26527 | 5.1838 7.1536 | 0.711 | 0.0200 |
| Our DFT code | r2scan (the frozen core as stored) | 500 | Sc4Sn2I16 | 38.980 | 31 | −141114.26474 | 5.2425 7.1428 | 0.712 | 0.0203 |
| Our DFT code | r2scan (the frozen core as stored) | 500 | Sc4Sn2I16 | 38.980 | 31 | −141114.26474 | 5.2425 7.1428 |  |  |
| Our DFT code | hse06 (the frozen core as stored) | 500 | Sc4Sn2I16 | 38.980 | 4 | −140906.86086 | 4.9493 7.5834 |  |  |
| Our DFT code | r2scan (the frozen core as stored) | 500 | Sc4Sn2I16 | 38.980 | 14 | −141114.26469 | 5.2011 7.1366 | 0.712 | 0.0202 |
| VASP | r2scan | 420 | Sc4Sn2I16 | 38.980 | 14 | −514.07321 |  | 0.776 | 0.0062 |
| VASP | r2scan+rvv10 | 420 | Sc4Sn2I16 | 38.980 | 14 | −508.56707 |  | 0.173 | 0.0339 |
| Our DFT code | r2scan | 500 | Sc4Sn2I16 | 38.980 | 7 | −141114.27891 | 5.1847 7.1536 | 0.713 | 0.0194 |
| Our DFT code | r2scan | 500 | Sc4Sn2I16 | 38.980 | 31 | −141114.27837 | 5.2434 7.1428 | 0.713 | 0.0197 |
| Our DFT code | r2scan | 500 | Sc4Sn2I16 | 38.980 | 7 | −141114.27891 | 5.1847 7.1536 |  |  |
| Our DFT code | r2scan | 500 | Sc4Sn2I16 | 38.980 | 13 | −141114.27851 | 5.2255 7.1435 |  |  |
| VASP | r2scan+rvv10 (spin) | 420 | O2 | 764.940 | 1 | −11.34130 |  | −0.025 | 1.5171 |
| VASP | r2scan+rvv10 | 420 | Sc2 | 24.910 | 100 | −22.16573 |  | −0.393 | 0.0000 |
| VASP | r2scan+rvv10 | 420 | Sn2 | 35.394 | 35 | −48.67531 |  | −0.594 | 0.0000 |
| Our DFT code | r2scan+rvv10 (spin) | 500 | Sc2I6 | 40.857 | 8 | −49446.79246 | 3.9714 6.4033 | −0.520 | 0.0252 |
| Our DFT code | r2scan+rvv10 | 500 | Sc2I6 | 38.089 | 5 | −49446.85791 | 4.8405 7.2074 | −0.053 | 0.0121 |
| Our DFT code | r2scan+rvv10 | 500 | Sc2I6 | 37.900 | 5 | −49446.86055 | 4.8985 7.2740 | −0.007 | 0.0006 |
| Our DFT code | r2scan+rvv10 | 500 | Sc2I6 | 37.900 | 30 | −49446.86072 | 4.8985 7.2259 | −0.007 | 0.0009 |
| Our DFT code | r2scan+rvv10 (spin) | 500 | Sn3I6 | 40.501 | 11 | −63270.26260 | 5.3263 7.3470 | −0.722 | 0.0424 |
| Our DFT code | r2scan+rvv10 | 500 | Sn3I6 | 38.307 | 11 | −63270.32169 | 6.0139 8.1410 | −0.026 | 0.0227 |
| Our DFT code | r2scan+rvv10 | 500 | Sn3I6 | 38.248 | 11 | −63270.32194 | 6.0311 8.1725 | 0.009 | 0.0113 |
| Our DFT code | r2scan+rvv10 | 500 | Sn3I6 | 38.248 | 36 | −63270.31049 | 6.0285 7.9532 | 0.031 | 0.0193 |
| Our DFT code | r2scan+rvv10 (spin) | 500 | Sn5I10 | 43.650 | 5 | −105450.44987 | 4.3028 6.4946 | −0.608 | 0.0416 |
| Our DFT code | r2scan+rvv10 | 500 | Sn5I10 | 40.508 | 5 | −105450.56933 | 5.3741 7.4275 | 0.006 | 0.0208 |
| Our DFT code | r2scan+rvv10 | 500 | Sn5I10 | 40.614 | 5 | −105450.57021 | 5.3226 7.3762 | 0.008 | 0.0008 |
| Our DFT code | r2scan+rvv10 | 500 | Sn5I10 | 40.614 | 19 | −105450.57971 | 5.3304 7.3764 | 0.001 | 0.0050 |
| Our DFT code | r2scan+rvv10 (spin) | 500 | Sn8I32 | 50.811 | 4 | −289138.80386 | 1.9757 4.3049 | −0.829 | 0.3375 |
| Our DFT code | r2scan+rvv10 | 500 | Sn8I32 | 44.730 | 2 | −289139.43767 | 3.4261 5.6102 | 0.010 | 0.0130 |
| Our DFT code | r2scan+rvv10 | 500 | Sn8I32 | 44.730 | 4 | −289139.44762 | 3.4259 5.6100 | 0.008 | 0.0132 |
| Our DFT code | r2scan+rvv10 (spin) | 500 | Sc4I4O4 | 23.241 | 13 | −40959.82146 | 6.8391 9.1522 | −1.155 | 0.0695 |
| Our DFT code | r2scan+rvv10 | 500 | Sc4I4O4 | 22.270 | 9 | −40959.85531 | 7.4146 9.8373 | −0.018 | 0.0146 |
| Our DFT code | r2scan+rvv10 | 500 | Sc4I4O4 | 22.276 | 9 | −40959.85541 | 7.4165 9.8331 | −0.002 | 0.0025 |
| Our DFT code | r2scan+rvv10 | 500 | Sc4I4O4 | 22.276 | 46 | −40959.86211 | 7.4162 9.7374 | −0.018 | 0.0030 |

Its other runs
| Program | Run | Functional | Cutoff or basis | Atoms | k-mesh | Charge | Energy (eV) | Levels round the gap (eV) |
| --- | --- | --- | --- | --- | --- | --- | --- | --- |
| VASP | supercell | pbesol | 300 eV | 66 | one point |  | −257.62113 | 2.240 2.456 4.191 4.220 |
| VASP | supercell | pbesol | 300 eV | 66 | one point | -1 | −259.61562 | 2.220 2.362 4.050 4.071 |
| VASP | supercell | pbesol | 300 eV | 66 | one point | -1 | −260.24756 | 2.113 2.323 4.079 4.110 |
| VASP | supercell | pbesol | 300 eV | 66 | one point | -1 | −260.32637 | 2.131 2.338 4.072 4.099 |
| VASP | supercell | pbesol | 300 eV | 66 | one point | +1 | −265.00303 | 2.104 2.119 2.339 4.080 |
| VASP | supercell | pbesol | 300 eV | 66 | one point | +1 | −265.00175 | 2.107 2.119 2.338 4.078 |
| VASP | supercell | pbesol | 300 eV | 66 | one point | +1 | −264.33050 | 2.152 2.305 3.126 4.093 |
| VASP | supercell | pbesol | 300 eV | 66 | one point | -1 | −260.32598 | 2.135 2.336 4.072 4.096 |
| VASP | supercell | pbesol | 300 eV | 66 | one point |  | −262.67374 | 2.117 2.322 4.072 4.100; 2.126 2.142 2.354 4.074 |
| VASP | supercell | pbesol | 300 eV | 66 | one point |  | −262.67084 | 2.112 2.319 4.077 4.106; 2.122 2.136 2.351 4.079 |
| VASP | supercell | pbesol | 300 eV | 66 | one point |  | −262.67299 | 2.110 2.317 4.077 4.105; 2.122 2.135 2.349 4.079 |
| VASP | supercell | r2scan+rvv10 | 420 eV | 66 | one point |  | −1525.71479 | 2.335 2.556 4.504 4.527 |
| VASP | supercell | r2scan+rvv10 | 420 eV | 66 | one point | -1 | −1506.13543 | 2.216 2.427 4.379 4.405 |
| VASP | supercell | r2scan+rvv10 | 420 eV | 66 | one point | +1 | −1510.07745 | 2.234 2.397 3.222 4.404 |
| VASP | supercell distorted for a carrier | pbesol | 300 eV | 66 | one point | -1 | −260.16582 | 2.265 2.564 4.027 4.053 |
| VASP | supercell distorted for a carrier | r2scan+rvv10 | 420 eV | 66 | one point | -1 | −1505.93091 | 2.357 2.724 4.324 4.353 |
| VASP | supercell | pbesol | 300 eV | 66 | one point | -1 | −260.32813 | 2.136 2.341 4.072 4.095 |
| VASP | supercell | pbesol | 300 eV | 66 | one point |  | −257.61930 | 2.248 2.461 4.187 4.215 |
